# The filling of voids for S99: Fr3Pd5

Its self-consistent runs, the preliminary ones and those for corrections included. Energies and band edges depend on the cutoff and k-points, and different programs and functionals share no zero
| Program | Functional | Cutoff (eV) | Cell | Å³/atom | k-points | Energy (eV) | Pressure (GPa) | Largest force (eV/Å) |
| --- | --- | --- | --- | --- | --- | --- | --- | --- |
| VASP | r2scan+rvv10 (spin) | 500 | Fr6Pd10 | 34.414 | 6 | −581.86162 |  | 0.0348 |
| VASP | r2scan+rvv10 | 600 | Fr6Pd10 | 34.270 | 8 | −581.81266 | 0.028 | 0.0158 |
| VASP | r2scan+rvv10 (spin) | 500 | Fr8Pd10 | 35.857 | 7 | −705.67638 |  | 0.6849 |
| VASP | r2scan+rvv10 | 600 | Fr8Pd10 | 35.773 | 10 | −706.02519 | 0.021 | 0.0304 |
| VASP | r2scan+rvv10 | 600 | Fr8Pd10 | 35.760 | 10 | −706.02956 | 0.040 | 0.0227 |
| VASP | r2scan+rvv10 (spin) | 500 | Fr8Pd10 | 49.830 | 4 | −704.87668 |  | 0.6283 |
| VASP | r2scan+rvv10 | 600 | Fr8Pd10 | 47.782 | 6 | −705.20809 | −0.037 | 0.0340 |
| VASP | r2scan+rvv10 | 600 | Fr8Pd10 | 47.760 | 6 | −705.21233 | 0.004 | 0.0280 |
| VASP | r2scan+rvv10 (spin) | 500 | Fr8Pd10 | 35.760 | 6 | −706.27096 |  | 0.1033 |
| VASP | r2scan+rvv10 | 600 | Fr8Pd10 | 35.443 | 22 | −706.12113 | −0.019 | 0.0189 |
| VASP | r2scan+rvv10 (spin) | 500 | Fr8Pd10 | 35.443 | 22 | −706.03677 |  | 0.0180 |
| VASP | r2scan+rvv10 | 500 | Fr8Pd10 | 35.443 | 22 | −706.03678 |  | 0.0200 |
| VASP | r2scan+rvv10 | 600 | Fr8Pd10 | 35.042 | 38 | −706.18342 | −0.011 | 0.0142 |
| VASP | r2scan+rvv10 (spin) | 500 | Fr2Pd3 | 39.167 | 12 | −187.03340 |  | 0.0529 |
| VASP | r2scan+rvv10 | 600 | Fr2Pd3 | 34.993 | 18 | −187.04615 | 0.001 | 0.0167 |
| VASP | r2scan+rvv10 | 600 | Fr2Pd3 | 35.082 | 18 | −187.02482 | −0.026 | 0.0199 |
| VASP | r2scan+rvv10 (spin) | 500 | Fr2Pd3 | 35.082 | 43 | −187.02520 |  | 0.0616 |
| VASP | r2scan+rvv10 | 500 | Fr2Pd3 | 35.082 | 43 | −187.02520 |  | 0.0602 |
| VASP | r2scan+rvv10 | 600 | Fr2Pd3 | 35.082 | 82 | −187.09971 | −0.124 | 0.0605 |
| VASP | r2scan+rvv10 | 600 | Fr8Pd10 | 35.042 | 38 | −706.18332 | 0.046 | 0.0153 |
